# A search under pressure: Sc5Sb2H21

DFT here is VASP in r²SCAN+rVV10.

Sb at 1.5 GPa, as DFT relaxed it:
R-3m; a 4.301, b 4.301, c 11.148, α 90.0, β 90.0, γ 120.0
Sb 6c 0.667 0.333 0.068
Sb has 6 neighbours at 2.91–3.32 Å.

VASP's OSZICAR for Sb at 1.5 GPa, and the stress from its OUTCAR, to which the script adds a correction for the finite basis (the Pulay stress):
       N       E                     dE             d eps       ncg     rms          rms(c)
DAV:   1    -0.506431626209E+02   -0.50643E+02   -0.64293E-01  8088   0.145E+01    0.468E-01
DAV:   2    -0.506507230948E+02   -0.75605E-02   -0.38996E-02  9056   0.235E+00    0.383E-01
DAV:   3    -0.506538803762E+02   -0.31573E-02   -0.49829E-03  7928   0.779E-01    0.685E-02
DAV:   4    -0.506539752818E+02   -0.94906E-04   -0.59063E-04  9032   0.349E-01    0.417E-02
DAV:   5    -0.506539765453E+02   -0.12634E-05   -0.93547E-05  8720   0.203E-01    0.775E-03
DAV:   6    -0.506539798751E+02   -0.33298E-05   -0.43568E-06  5868   0.453E-02    0.593E-03
DAV:   7    -0.506539770288E+02    0.28462E-05   -0.15986E-06  4544   0.240E-02    0.162E-03
DAV:   8    -0.506539779511E+02   -0.92224E-06   -0.28684E-07  3556   0.280E-02    0.684E-04
DAV:   9    -0.506539780544E+02   -0.10331E-06   -0.14782E-07  3452   0.104E-02
   1 F= -.50653978E+02 E0= -.50653206E+02  d E =-.154347E-02
  in kB      14.83295    14.83295    13.60788    -0.00000     0.00000     0.00000
  external pressure =       14.42 kB  Pullay stress =        0.00 kB

ScH3 at 1.5 GPa, as DFT relaxed it:
P63cm; a 5.753, b 5.753, c 6.064, α 90.0, β 90.0, γ 120.0
Sc 6c 0.330 0.330 0.250
H 6c 0.699 0.699 0.411
H 6c 0.643 0.643 0.090
H 2a 0.000 0.000 0.188
H 4b 0.333 0.667 0.292
Sc has 10 H at 1.93–2.21 Å.

VASP's OSZICAR for ScH3 at 1.5 GPa, and the stress from its OUTCAR, to which the script adds a correction for the finite basis (the Pulay stress):
       N       E                     dE             d eps       ncg     rms          rms(c)
DAV:   1    -0.157993996459E+03   -0.15799E+03   -0.26252E+00  7624   0.127E+01    0.180E+00
DAV:   2    -0.157918004781E+03    0.75992E-01   -0.15990E-01  8016   0.522E+00    0.714E-01
DAV:   3    -0.157912564175E+03    0.54406E-02   -0.76761E-02  8192   0.201E+00    0.252E-01
DAV:   4    -0.157912668105E+03   -0.10393E-03   -0.74946E-03  8096   0.110E+00    0.150E-01
DAV:   5    -0.157912638538E+03    0.29567E-04   -0.89335E-04  7984   0.372E-01    0.170E-02
DAV:   6    -0.157912649940E+03   -0.11403E-04   -0.17924E-04  7584   0.860E-02    0.181E-02
DAV:   7    -0.157912646177E+03    0.37630E-05   -0.39627E-06  5008   0.391E-02
   1 F= -.15791265E+03 E0= -.15791093E+03  d E =-.343531E-02
  in kB       6.29175     6.29175     0.89683    -0.00000     0.00000     0.00000
  external pressure =        4.49 kB  Pullay stress =        0.00 kB

H at 1.5 GPa, as DFT relaxed it:
Cmce; a 4.007, b 3.933, c 3.959, α 90.0, β 90.0, γ 90.0
H 8f 0.500 0.567 0.066
H–H contacts of 0.74 Å.

VASP's OSZICAR for H at 1.5 GPa, and the stress from its OUTCAR, to which the script adds a correction for the finite basis (the Pulay stress):
       N       E                     dE             d eps       ncg     rms          rms(c)
DAV:   1    -0.136082950475E+02   -0.13608E+02   -0.95511E-02  6904   0.160E+00    0.108E-01
DAV:   2    -0.136086263628E+02   -0.33132E-03   -0.65666E-04  9352   0.129E-01    0.709E-02
DAV:   3    -0.136086711736E+02   -0.44811E-04   -0.96623E-05  7104   0.602E-02    0.520E-03
DAV:   4    -0.136086716560E+02   -0.48237E-06   -0.10908E-06  9320   0.537E-03    0.193E-03
DAV:   5    -0.136086716998E+02   -0.43833E-07   -0.36580E-07  7416   0.355E-03
   1 F= -.13608672E+02 E0= -.13608672E+02  d E =-.861945E-11
  in kB       9.31364     9.70648    10.08890     0.00000     0.00000     0.00000
  external pressure =        9.70 kB  Pullay stress =        0.00 kB
